# The study of self-trapping for F1-3: KTl2Zn12Ag6Au3F36

Its other runs
| Program | Run | Functional | Cutoff or basis | Atoms | k-mesh | Energy (eV) | Levels round the gap (eV) |
| --- | --- | --- | --- | --- | --- | --- | --- |
| VASP | supercell | pbesol | 300 eV | 120 | one point | −468.30124 | 2.115 2.133 3.559 3.729 |
| VASP | supercell | r2scan+rvv10 | 420 eV | 120 | one point | −1435.30413 | 1.837 1.854 3.737 3.910 |
| VASP | supercell distorted for a carrier | pbesol | 300 eV | 120 | one point | −467.85658 | 1.969 2.976 3.533 3.813 |
| VASP | supercell distorted for a carrier | pbesol | 300 eV | 120 | one point | −467.64321 | 2.073 3.148 3.497 3.701 |
| VASP | supercell distorted for a carrier | pbesol | 300 eV | 120 | one point | −467.76359 | 1.961 3.025 3.523 3.820 |
| VASP | supercell distorted for a carrier | pbesol | 300 eV | 120 | one point | −467.78316 | 1.962 2.999 3.515 3.810 |
| VASP | supercell distorted for a carrier | pbesol | 300 eV | 120 | one point | −467.83500 | 1.958 2.998 3.526 3.814 |
| VASP | supercell distorted for a carrier | pbesol | 300 eV | 120 | one point | −467.85197 | 1.963 2.978 3.525 3.816 |
| VASP | supercell distorted for a carrier | pbesol | 300 eV | 120 | one point | −467.49694 | 2.136 3.211 3.485 3.803 |
| VASP | supercell distorted for a carrier | pbesol | 300 eV | 120 | one point | −467.79034 | 1.967 2.996 3.523 3.811 |
| VASP | supercell distorted for a carrier | r2scan+rvv10 | 420 eV | 120 | one point | −1434.75692 | 1.666 2.782 3.684 3.986 |
| VASP | supercell distorted for a carrier | r2scan+rvv10 | 420 eV | 120 | one point | −1434.36151 | 2.047 3.185 3.623 3.848 |
| VASP | supercell | pbesol | 300 eV | 120 | one point | −468.30141 | 2.107 2.128 3.557 3.728 |
| VASP | supercell | pbesol | 300 eV | 120 | one point | −468.30082 | 2.114 2.131 3.559 3.735 |
